# HSE06 under pressure for LaZnPbBr7: La2CeZn3Pb3Br21

Its self-consistent runs, the preliminary ones and those for corrections included. Energies and band edges depend on the cutoff and k-points, and different programs and functionals share no zero. A gap that is reported also takes in k-points off these meshes
| Program | Functional | Cutoff (eV) | Cell | Å³/atom | k-points | Energy (eV) | Band edges on its mesh (eV) | Pressure (GPa) | Largest force (eV/Å) |
| --- | --- | --- | --- | --- | --- | --- | --- | --- | --- |
| Our DFT code | r2scan+rvv10 | 500 | Pb2La2Zn2Br14 | 30.791 | 21 | −82120.34529 | 3.4726 7.0828 | −0.072 | 0.0008 |
| Our DFT code | r2scan+rvv10 | 500 | Pb2La2Zn2Br14 | 31.101 | 21 | −82120.33682 | 3.3611 6.9610 | −0.262 | 0.0017 |
| Our DFT code | r2scan+rvv10 | 500 | Pb2La2Zn2Br14 | 31.101 | 21 | −82120.33350 | 3.3456 6.9558 | −0.347 | 0.0009 |
| Our DFT code | r2scan+rvv10 | 500 | Pb2La2Zn2Br14 | 31.101 | 21 | −82120.33564 | 3.3445 6.9606 | −0.293 | 0.0013 |
| Our DFT code | r2scan+rvv10 | 500 | Pb2La2Zn2Br14 | 30.791 | 21 | −82120.33995 | 3.4727 7.0782 | −0.080 | 0.0012 |
| Our DFT code | r2scan+rvv10 | 500 | Pb2La2Zn2Br14 | 30.182 | 21 | −82120.33289 | 3.7161 7.3314 | 0.408 | 0.0018 |
| Our DFT code | r2scan+rvv10 | 500 | Pb2La2Zn2Br14 | 31.413 | 21 | −82120.32362 | 3.2340 6.8386 | −0.476 | 0.0021 |
| Our DFT code | hse06 | 500 | Pb2La2Zn2Br14 | 30.791 | 4 | −81986.03867 | 3.1699 7.7364 |  |  |
| Our DFT code | r2scan+rvv10 | 500 | Pb2La2Zn2Br14 | 30.182 | 6 | −82120.33274 | 3.7162 7.3380 |  |  |
| Our DFT code | r2scan+rvv10 | 500 | Pb2La2Zn2Br14 | 30.791 | 6 | −82120.34510 | 3.4726 7.0862 |  |  |
| Our DFT code | r2scan+rvv10 | 500 | Pb2La2Zn2Br14 | 31.413 | 6 | −82120.32344 | 3.2340 6.8401 |  |  |
| Our DFT code | hse06 | 500 | Pb2La2Zn2Br14 | 30.182 | 4 | −81985.92680 | 3.4156 7.9772 |  |  |
| Our DFT code | hse06 | 500 | Pb2La2Zn2Br14 | 30.791 | 4 | −81986.03824 | 3.1715 7.7336 |  |  |
| Our DFT code | hse06 | 500 | Pb2La2Zn2Br14 | 31.413 | 4 | −81986.11837 | 2.9326 7.4926 |  |  |
